# Excerpts of the DFT runs: Dy5Al2N3F12

Calculated with VASP (r²SCAN+rVV10).

The nominal charges in Dy5Al2N3F12 are Dy +3, Al +3, N -3 and F -1.

VASP, the last line of OSZICAR for every state that had DFT:
polymorph S1, state S1, 44 atoms: 1 F= -.62651858E+03 E0= -.62651858E+03  d E =-.317822E-24
    E0 / atoms = -626.51858 / 44 = -14.23906 eV
polymorph S2, state S2, 44 atoms: 1 F= -.62618766E+03 E0= -.62618766E+03  d E =-.102836E-20
    E0 / atoms = -626.18766 / 44 = -14.23154 eV
polymorph S4, state S4, 44 atoms: 1 F= -.62612333E+03 E0= -.62612333E+03  d E =-.107383E-26
    E0 / atoms = -626.12333 / 44 = -14.23008 eV
polymorph S8, state S8, 44 atoms: 1 F= -.62608064E+03 E0= -.62608064E+03  d E =-.294404E-12
    E0 / atoms = -626.08064 / 44 = -14.22911 eV
polymorph S6, state S6, 44 atoms: 1 F= -.62606296E+03 E0= -.62606296E+03  d E =-.379214E-24
    E0 / atoms = -626.06296 / 44 = -14.22870 eV
polymorph S5, state S5, 44 atoms: 1 F= -.62602131E+03 E0= -.62602131E+03  d E =-.178610E-12
    E0 / atoms = -626.02131 / 44 = -14.22776 eV
polymorph S3, state S3, 44 atoms: 1 F= -.62594102E+03 E0= -.62594102E+03  d E =-.147874E-28
    E0 / atoms = -625.94102 / 44 = -14.22593 eV
polymorph S7, state S7, 22 atoms: 1 F= -.31290525E+03 E0= -.31290525E+03  d E =-.829150E-13
    E0 / atoms = -312.90525 / 22 = -14.22297 eV
polymorph S21, state S21, 44 atoms: 1 F= -.62557480E+03 E0= -.62557480E+03  d E =-.208014E-21
    E0 / atoms = -625.57480 / 44 = -14.21761 eV
polymorph S61, state S61, 44 atoms: 1 F= -.62551024E+03 E0= -.62551024E+03  d E =-.250197E-21
    E0 / atoms = -625.51024 / 44 = -14.21614 eV
polymorph S303, state S303, 22 atoms: 1 F= -.31259844E+03 E0= -.31259844E+03  d E =-.188029E-15
    E0 / atoms = -312.59844 / 22 = -14.20902 eV
polymorph S704, state S704, 22 atoms: 1 F= -.31256924E+03 E0= -.31256924E+03  d E =-.469414E-28
    E0 / atoms = -312.56924 / 22 = -14.20769 eV
polymorph S526, state S526, 44 atoms: 1 F= -.62513275E+03 E0= -.62513275E+03  d E =-.517319E-29
    E0 / atoms = -625.13275 / 44 = -14.20756 eV

VASP's OSZICAR for state S1:
       N       E                     dE             d eps       ncg     rms          rms(c)
DAV:   1    -0.626546473854E+03   -0.62655E+03   -0.86864E+00  7592   0.165E+01    0.576E+00
DAV:   2    -0.626534195220E+03    0.12279E-01   -0.10996E+00  8296   0.499E+00    0.408E+00
DAV:   3    -0.626526997180E+03    0.71980E-02   -0.25966E-01  8736   0.266E+00    0.203E+00
DAV:   4    -0.626519940907E+03    0.70563E-02   -0.81688E-02  8816   0.156E+00    0.702E-01
DAV:   5    -0.626518551584E+03    0.13893E-02   -0.58101E-03  8328   0.392E-01    0.225E-01
DAV:   6    -0.626518727996E+03   -0.17641E-03   -0.20950E-03  8440   0.214E-01    0.145E-01
DAV:   7    -0.626518634991E+03    0.93005E-04   -0.16098E-04  7832   0.791E-02    0.632E-02
DAV:   8    -0.626518588388E+03    0.46603E-04   -0.90113E-05  7200   0.677E-02    0.197E-02
DAV:   9    -0.626518583390E+03    0.49977E-05   -0.62235E-05  6760   0.416E-02
   1 F= -.62651858E+03 E0= -.62651858E+03  d E =-.317822E-24

VASP's OUTCAR for state S1, positions and forces, with the atoms in the order N N N N N N F F F F F F F F F F F F F F F F F F F F F F F F Al Al Al Al Dy Dy Dy Dy Dy Dy Dy Dy Dy Dy:
 POSITION                                       TOTAL-FORCE (eV/Angst)
 -----------------------------------------------------------------------------------
      1.42750      7.65339     11.26576         0.000893      0.007222      0.002002
      3.73135      3.85915      1.52193         0.004853      0.001725     -0.002319
      2.49245      1.41358      0.05890         0.003793     -0.002485     -0.005438
      6.10614      5.22180     12.70426         0.000685     -0.002133      0.009340
      2.89385      9.82703     12.43377         0.001088      0.016893      0.019912
      5.19895      6.03656      0.34329         0.002060      0.012067     -0.019926
      2.95843      1.73405      4.89058         0.003530     -0.004642     -0.000863
      2.04070      7.47853      5.40065        -0.000390     -0.007660      0.003690
      4.41619      3.58430      7.35926        -0.004897     -0.013163      0.000295
      1.97770      4.39269      6.21200         0.001234      0.001419     -0.011101
      4.41370      8.32439      8.81203        -0.003856      0.005627     -0.005388
      1.83175      7.89525      8.45300         0.002953      0.006447     -0.008125
      5.57803      8.26596      6.56728         0.011470      0.004925      0.009733
      6.52824      5.56488      7.90410         0.003394      0.005755     -0.003138
      1.57720      5.26550     10.19502        -0.002578     -0.007848     -0.004335
      3.89268      1.47267      2.58254         0.000165     -0.005493      0.005948
      6.12576      2.44733      5.51274         0.006036      0.001857      0.005553
      4.14046      4.12856      4.33094         0.006857      0.001869      0.005615
      6.63976      7.09941      2.75151         0.002198     -0.003518     -0.002636
      3.13065      3.16391     10.00511         0.001418     -0.004275      0.003561
      1.75941      2.52600      7.95575        -0.010165      0.005784     -0.007475
      0.81815      4.55148      3.96790        -0.008645      0.011512      0.002778
      3.82419      6.20750      7.18901         0.025562      0.005749     -0.013594
      5.26068      6.47653      4.79786        -0.004820     -0.005181      0.002390
      0.81985      1.63552      3.01065        -0.001051     -0.004906     -0.001794
      4.40114      5.45018      9.74600        -0.002252     -0.007035      0.010996
      3.41743      6.74359      2.74764         0.000017     -0.002421     -0.001520
      7.03766     10.55627     10.02470        -0.004783     -0.000791      0.002582
      4.50499      7.92317     11.25036         0.002572     -0.009507      0.000302
      0.88946      4.11833      1.53511        -0.000356     -0.009004      0.004013
      7.31739      8.82548     12.68039        -0.003010     -0.001114     -0.005440
      3.69825      5.01917      0.10226        -0.004555      0.000494      0.000215
      1.70227      5.96935     11.93462         0.004931      0.015863     -0.008139
      4.00619      2.17565      0.84431         0.004129      0.014814      0.001441
      2.21385      7.76449      1.15405        -0.003822     -0.010105      0.005773
      4.63277      3.84834     11.61391        -0.004802     -0.010100     -0.008336
      6.28842      8.51152      4.47742        -0.009881      0.001937     -0.008226
      3.41933      8.40743      6.76542        -0.012878      0.002979      0.003991
      5.73355      4.62269      6.00786        -0.009023     -0.003484      0.019397
      2.74178      4.57945      8.28651        -0.015985      0.000796      0.013313
      2.79086      9.21488     10.16958        -0.005256     -0.008629      0.005858
      5.10314      5.42875      2.60970        -0.005960     -0.008061     -0.009455
      5.99200      7.02224      9.59211         0.011411      0.008901      0.017694
      2.38713      3.22023      3.21236         0.017717     -0.003079     -0.029148
 -----------------------------------------------------------------------------------
    total drift:                                0.007149     -0.004407      0.002080
